# Local structure and the atoms' vibrations: Sm4Au3Br11, polymorph S1

The nominal charges in Sm4Au3Br11 are Sm +2, Au +1 and Br -1.

Local structure and the atoms' vibrations of polymorph S1: near contacts, from the learned potential's harmonic phonons
| Pair | Contacts in the primitive cell | Mean length (Å) | Static variance (Å²) | Thermal σ² at 20 K (Å²) | At 300 K | Range of lengths (Å) | Range of σ² at 300 K |
| --- | --- | --- | --- | --- | --- | --- | --- |
| Br–Br | 4 | 3.312 | 0.0000 | 0.0028 | 0.0087 | 3.305 to 3.318 | 0.0085 to 0.0088 |
| Sm–Br | 56 | 2.992 | 0.0081 | 0.0027 | 0.0108 | 2.853 to 3.180 | 0.0063 to 0.0238 |
| Au–Br | 2 | 2.675 | 0.0009 | 0.0026 | 0.0137 | 2.645 to 2.706 | 0.0102 to 0.0172 |
| Sm–Au | 8 | 2.981 | 0.0005 | 0.0019 | 0.0090 | 2.939 to 3.015 | 0.0079 to 0.0096 |
| Au–Au from 2.61 Å | 10 | 2.712 | 0.0108 | 0.0014 | 0.0064 | 2.614 to 2.902 | 0.0033 to 0.0140 |
| Au–Au from 3.31 Å | 1 | 3.311 | 0.0000 | 0.0047 | 0.0483 | 3.311 to 3.311 | 0.0483 to 0.0483 |

The atoms' vibrations in S1, where β is the reduced partition function ratio for a nominal isotope one unit heavier than the element's mean mass
| Element | Kinetic energy at 300 K (meV) | Mean force constant (N/m) | 1000 ln β per mass unit at 300 K | At 600 K |
| --- | --- | --- | --- | --- |
| Br | 39.79 | 64 | 0.48 | 0.12 |
| Sm | 39.73 | 115 | 0.24 | 0.06 |
| Au | 39.55 | 121 | 0.15 | 0.04 |

Limits and warnings
The motion is harmonic, so the peaks are symmetric. These values have no error bar of their own.
The potential has no spins, so magnetic order, its heat capacity and its coupling to the lattice are left out.
In S1 41% of the rms force at 600 K isn't harmonic, so its values at that temperature and above are rough.
No separate long-range electric term is added to the phonons, so the splitting of longitudinal from transverse optical modes is missing at Γ and rough near it.
A shell ends at the widest gap in its distances that begins within 1.35 times the shortest. For loose contacts a small change of structure can move that end far, so their counts and means can't be compared between polymorphs. The Br–Br contacts stop at 3.318 Å, and the next is at 3.432 Å.
Neutrons are strongly absorbed by natural Sm, and that absorption is left out.

Wall time and hardware
The phonons, the pair distributions and the neutron spectra together, in the learned potential, for S1 (36 atoms in the cell): 32 s on one H100 and 20 CPU cores, both shared with up to five other calculations.
